# A pull to the peak of the stress for S227: MoXeO3

Its self-consistent runs, the preliminary ones and those for corrections included. Energies and band edges depend on the cutoff and k-points, and different programs and functionals share no zero. A gap that is reported also takes in k-points off these meshes
| Program | Functional | Cutoff (eV) | Cell | Å³/atom | k-points | Energy (eV) | Band edges on its mesh (eV) | Pressure (GPa) | Largest force (eV/Å) |
| --- | --- | --- | --- | --- | --- | --- | --- | --- | --- |
| Our DFT code | r2scan+rvv10 | 500 | Mo8Xe8O24 | 21.981 | 6 | −96662.51372 | 2.5968 4.1036 | 0.001 | 0.0025 |
| Our DFT code | r2scan+rvv10 | 500 | Mo8Xe8O24 | 21.981 | 18 | −96662.51447 | 2.5967 4.1037 | 0.000 | 0.0038 |
| Our DFT code | r2scan+rvv10 | 500 | Mo8Xe8O24 | 22.077 | 8 | −96662.49667 | 2.5446 4.0011 | −0.178 | 0.0017 |
| Our DFT code | r2scan+rvv10 | 500 | Mo8Xe8O24 | 22.298 | 8 | −96662.49349 | 2.4359 3.9025 | −0.260 | 0.0005 |
| Our DFT code | r2scan+rvv10 | 500 | Mo8Xe8O24 | 22.298 | 8 | −96662.48949 | 2.3991 3.9805 | −0.347 | 0.0009 |
| Our DFT code | r2scan+rvv10 | 500 | Mo8Xe8O24 | 22.075 | 8 | −96662.49431 | 2.5326 4.0278 | −0.209 | 0.0010 |
| Our DFT code | r2scan+rvv10 | 500 | Mo8Xe8O24 | 22.126 | 8 | −96662.49701 | 2.5135 3.9926 | −0.215 | 0.0014 |
| Our DFT code | r2scan+rvv10 | 500 | Mo8Xe8O24 | 22.554 | 8 | −96662.26415 | 2.0894 3.6521 | −0.790 | 0.0015 |
| Our DFT code | r2scan+rvv10 | 500 | Mo8Xe8O24 | 22.630 | 8 | −96662.28497 | 1.9869 3.5381 | −0.694 | 0.0013 |
| Our DFT code | r2scan+rvv10 | 500 | Mo8Xe8O24 | 22.710 | 8 | −96662.28878 | 1.8968 3.4664 | −0.652 | 0.0014 |
| Our DFT code | r2scan+rvv10 | 500 | Mo8Xe8O24 | 22.763 | 8 | −96662.28962 | 1.8407 3.4354 | −0.650 | 0.0020 |
| Our DFT code | r2scan+rvv10 | 500 | Mo8Xe8O24 | 22.787 | 8 | −96662.29009 | 1.8128 3.4256 | −0.655 | 0.0011 |
| Our DFT code | r2scan+rvv10 | 500 | Mo8Xe8O24 | 22.790 | 8 | −96662.29031 | 1.8095 3.4227 | −0.649 | 0.0018 |
| Our DFT code | r2scan+rvv10 | 500 | Mo8Xe8O24 | 23.630 | 8 | −96661.73292 | 1.4860 2.8681 | −1.259 | 0.0021 |
| Our DFT code | r2scan+rvv10 | 500 | Mo8Xe8O24 | 23.192 | 8 | −96661.82883 | 1.5706 3.0074 | −0.911 | 0.0019 |
| Our DFT code | r2scan+rvv10 | 500 | Mo8Xe8O24 | 22.425 | 8 | −96661.84068 | 1.9439 3.4166 | 0.214 | 0.0017 |
| Our DFT code | r2scan+rvv10 | 500 | Mo8Xe8O24 | 22.741 | 8 | −96661.87404 | 1.7751 3.2059 | −0.563 | 0.0021 |
| Our DFT code | r2scan+rvv10 | 500 | Mo8Xe8O24 | 22.778 | 8 | −96661.88324 | 1.7567 3.1978 | −0.439 | 0.0020 |
| Our DFT code | r2scan+rvv10 | 500 | Mo8Xe8O24 | 22.580 | 8 | −96661.88563 | 1.8595 3.2958 | −0.272 | 0.0025 |
| Our DFT code | r2scan+rvv10 | 500 | Mo8Xe8O24 | 22.652 | 8 | −96661.88668 | 1.8221 3.2599 | −0.354 | 0.0011 |
| Our DFT code | r2scan+rvv10 | 500 | Mo8Xe8O24 | 22.641 | 8 | −96661.88669 | 1.8277 3.2660 | −0.345 | 0.0021 |
| Our DFT code | r2scan+rvv10 | 500 | Mo8Xe8O24 | 22.461 | 8 | −96662.41536 | 2.0986 3.7030 | −0.415 | 0.0020 |
| Our DFT code | r2scan+rvv10 | 500 | Mo8Xe8O24 | 22.473 | 8 | −96662.41771 | 2.0879 3.6758 | −0.386 | 0.0011 |
| Our DFT code | r2scan+rvv10 | 500 | Mo8Xe8O24 | 22.490 | 8 | −96662.41789 | 2.0774 3.6627 | −0.384 | 0.0014 |
| Our DFT code | r2scan+rvv10 | 500 | Mo8Xe8O24 | 23.217 | 8 | −96662.02040 | 1.5590 3.0748 | −0.965 | 0.0016 |
| Our DFT code | r2scan+rvv10 | 500 | Mo8Xe8O24 | 23.143 | 8 | −96662.02322 | 1.5984 3.1125 | −0.957 | 0.0019 |
| Our DFT code | r2scan+rvv10 | 500 | Mo8Xe8O24 | 23.109 | 8 | −96662.02350 | 1.6166 3.1277 | −0.950 | 0.0011 |
| Our DFT code | r2scan+rvv10 | 500 | Mo8Xe8O24 | 22.953 | 8 | −96662.16950 | 1.7086 3.2671 | −0.796 | 0.0023 |
| Our DFT code | r2scan+rvv10 | 500 | Mo8Xe8O24 | 22.967 | 8 | −96662.16963 | 1.7030 3.2703 | −0.814 | 0.0018 |
| Our DFT code | r2scan+rvv10 | 500 | Mo8Xe8O24 | 23.256 | 8 | −96661.87103 | 1.5939 3.0410 | −1.111 | 0.0023 |
| Our DFT code | r2scan+rvv10 | 500 | Mo8Xe8O24 | 23.146 | 8 | −96661.89156 | 1.5944 3.0606 | −0.981 | 0.0014 |
| Our DFT code | r2scan+rvv10 | 500 | Mo8Xe8O24 | 22.676 | 8 | −96661.92378 | 1.8069 3.2054 | −0.559 | 0.0014 |
| Our DFT code | r2scan+rvv10 | 500 | Mo8Xe8O24 | 22.235 | 8 | −96661.91036 | 2.0480 3.4407 | 0.132 | 0.0014 |
| Our DFT code | r2scan+rvv10 | 500 | Mo8Xe8O24 | 22.585 | 8 | −96661.93246 | 1.8624 3.2523 | −0.492 | 0.0018 |
| Our DFT code | r2scan+rvv10 | 500 | Mo8Xe8O24 | 22.586 | 8 | −96661.93850 | 1.8600 3.2494 | −0.427 | 0.0017 |
| Our DFT code | r2scan+rvv10 | 500 | Mo8Xe8O24 | 22.532 | 8 | −96661.93967 | 1.8884 3.2775 | −0.327 | 0.0012 |
| Our DFT code | r2scan+rvv10 | 500 | Mo8Xe8O24 | 22.537 | 8 | −96661.93978 | 1.8863 3.2752 | −0.342 | 0.0014 |
